# A comparison of methods: LiGaPdI4 (part 1 of 2)

The nominal charges in LiGaPdI4 are Li +1, Ga +1, Pd +2 and I -1.

VASP's OUTCAR for polymorph S1, relaxed in r2SCAN+D3(BJ)
  FREE ENERGIE OF THE ION-ELECTRON SYSTEM (eV)
  ---------------------------------------------------
  free  energy   TOTEN  =      -565.04672894 eV
  energy  without entropy=     -565.04672894  energy(sigma->0) =     -565.04672894
 Edisp (eV)   -4.12874
  in kB      -3.33217    -3.33217    -2.05348     0.00000     0.00000    -0.00000
  external pressure =       -2.91 kB  Pullay stress =        0.00 kB
 VOLUME and BASIS-vectors are now :
 -----------------------------------------------------------------------------
  energy-cutoff  :      600.00
  volume of cell :      859.12
      direct lattice vectors                 reciprocal lattice vectors
     8.462290656  0.000000000  0.000000000     0.118171313  0.000000000  0.000000000
     0.000000000  8.462290656  0.000000000     0.000000000  0.118171313  0.000000000
     0.000000000  0.000000000 11.997180292     0.000000000  0.000000000  0.083352919
  length of vectors
     8.462290656  8.462290656 11.997180292     0.118171313  0.118171313  0.083352919

VASP's OUTCAR for polymorph S1, relaxed in r2SCAN+D4
  FREE ENERGIE OF THE ION-ELECTRON SYSTEM (eV)
  ---------------------------------------------------
  free  energy   TOTEN  =      -563.96071028 eV
  energy  without entropy=     -563.96071028  energy(sigma->0) =     -563.96071028
  Edisp (eV):   -3.00924
  in kB      -2.94135    -2.94135    -1.96051     0.00000     0.00000     0.00000
  external pressure =       -2.61 kB  Pullay stress =        0.00 kB
 VOLUME and BASIS-vectors are now :
 -----------------------------------------------------------------------------
  energy-cutoff  :      600.00
  volume of cell :      869.67
      direct lattice vectors                 reciprocal lattice vectors
     8.491706162  0.000000000  0.000000000     0.117761965  0.000000000  0.000000000
     0.000000000  8.491706162  0.000000000     0.000000000  0.117761965  0.000000000
     0.000000000  0.000000000 12.060421687     0.000000000  0.000000000  0.082915840
  length of vectors
     8.491706162  8.491706162 12.060421687     0.117761965  0.117761965  0.082915840

VASP's OUTCAR for polymorph S1, relaxed in r2SCAN+rVV10
  FREE ENERGIE OF THE ION-ELECTRON SYSTEM (eV)
  ---------------------------------------------------
  free  energy   TOTEN  =      -553.23090707 eV
  energy  without entropy=     -553.23090707  energy(sigma->0) =     -553.23090707
  in kB      -3.80293    -3.80293    -2.78287     0.00000     0.00000     0.00000
  external pressure =       -3.46 kB  Pullay stress =        0.00 kB
 VOLUME and BASIS-vectors are now :
 -----------------------------------------------------------------------------
  energy-cutoff  :      600.00
  volume of cell :      861.42
      direct lattice vectors                 reciprocal lattice vectors
     8.466732886  0.000000000  0.000000000     0.118109312  0.000000000  0.000000000
     0.000000000  8.466732886  0.000000000     0.000000000  0.118109312  0.000000000
     0.000000000  0.000000000 12.016670197     0.000000000  0.000000000  0.083217729
  length of vectors
     8.466732886  8.466732886 12.016670197     0.118109312  0.118109312  0.083217729

VASP's OUTCAR for polymorph F2-1, relaxed in r2SCAN+D3(BJ)
  FREE ENERGIE OF THE ION-ELECTRON SYSTEM (eV)
  ---------------------------------------------------
  free  energy   TOTEN  =     -1129.86966433 eV
  energy  without entropy=    -1129.86966433  energy(sigma->0) =    -1129.86966433
 Edisp (eV)   -8.22774
  in kB      -2.77234    -2.85741    -1.76781    -0.01017    -0.00583     0.00208
  external pressure =       -2.47 kB  Pullay stress =        0.00 kB
 VOLUME and BASIS-vectors are now :
 -----------------------------------------------------------------------------
  energy-cutoff  :      600.00
  volume of cell :     1724.90
      direct lattice vectors                 reciprocal lattice vectors
     8.445508570 -0.001917580  0.004262245     0.118406315 -0.000032163 -0.000378373
     0.002292140  8.440769174 -0.000211607     0.000026907  0.118472608 -0.000015440
     0.077322761  0.003135859 24.196733671    -0.000020857  0.000001042  0.041327959
  length of vectors
     8.445509863  8.440769488 24.196857419     0.118406924  0.118472612  0.041327964

VASP's OUTCAR for polymorph F2-1, relaxed in r2SCAN+D4
  FREE ENERGIE OF THE ION-ELECTRON SYSTEM (eV)
  ---------------------------------------------------
  free  energy   TOTEN  =     -1127.71036176 eV
  energy  without entropy=    -1127.71036176  energy(sigma->0) =    -1127.71036176
  Edisp (eV):   -6.00151
  in kB      -2.70396    -2.75804    -1.58168    -0.00457     0.00762    -0.01320
  external pressure =       -2.35 kB  Pullay stress =        0.00 kB
 VOLUME and BASIS-vectors are now :
 -----------------------------------------------------------------------------
  energy-cutoff  :      600.00
  volume of cell :     1744.30
      direct lattice vectors                 reciprocal lattice vectors
     8.478764774 -0.002180519  0.007040869     0.117942046 -0.000028480 -0.000415342
     0.002045766  8.470350759  0.000114356     0.000030378  0.118058858 -0.000019920
     0.085532399  0.004076020 24.287821646    -0.000034191 -0.000000548  0.041173018
  length of vectors
     8.478767978  8.470351006 24.287972594     0.117942780  0.118058864  0.041173033

VASP's OUTCAR for polymorph F2-1, relaxed in r2SCAN+rVV10
  FREE ENERGIE OF THE ION-ELECTRON SYSTEM (eV)
  ---------------------------------------------------
  free  energy   TOTEN  =     -1106.23874581 eV
  energy  without entropy=    -1106.23874581  energy(sigma->0) =    -1106.23874581
  in kB      -2.90036    -2.88835    -1.75606    -0.01212     0.01862     0.00307
  external pressure =       -2.51 kB  Pullay stress =        0.00 kB
 VOLUME and BASIS-vectors are now :
 -----------------------------------------------------------------------------
  energy-cutoff  :      600.00
  volume of cell :     1723.89
      direct lattice vectors                 reciprocal lattice vectors
     8.444817346 -0.001243036 -0.003040023     0.118415929  0.000041442  0.000276401
    -0.002964714  8.445218567  0.003910958     0.000017442  0.118410187  0.000036376
    -0.056418025 -0.007417370 24.171807153     0.000014890 -0.000019153  0.041370539
  length of vectors
     8.444817984  8.445219993 24.171874132     0.118416259  0.118410194  0.041370546

VASP's OUTCAR for polymorph F3, relaxed in r2SCAN+D3(BJ)
  FREE ENERGIE OF THE ION-ELECTRON SYSTEM (eV)
  ---------------------------------------------------
  free  energy   TOTEN  =      -564.92729865 eV
  energy  without entropy=     -564.92729865  energy(sigma->0) =     -564.92729865
 Edisp (eV)   -4.07646
  in kB      -1.47273    -3.52238    -1.13530    -0.00442    -0.35174    -0.01341
  external pressure =       -2.04 kB  Pullay stress =        0.00 kB
 VOLUME and BASIS-vectors are now :
 -----------------------------------------------------------------------------
  energy-cutoff  :      600.00
  volume of cell :      867.90
      direct lattice vectors                 reciprocal lattice vectors
     7.459390573 -0.001352177 -0.000717990     0.134059192 -0.000018130 -0.000144846
     0.001183803  8.136918985  0.077188759     0.000018953  0.123230290 -0.035172331
     0.016044893  4.092280842 14.337783155     0.000006611 -0.000663422  0.069935135
  length of vectors
     7.459390730  8.137285178 14.910367055     0.134059271  0.128151464  0.069938282

VASP's OUTCAR for polymorph F3, relaxed in r2SCAN+D4
  FREE ENERGIE OF THE ION-ELECTRON SYSTEM (eV)
  ---------------------------------------------------
  free  energy   TOTEN  =      -563.86414442 eV
  energy  without entropy=     -563.86414442  energy(sigma->0) =     -563.86414442
  Edisp (eV):   -2.96067
  in kB      -1.43453    -3.34042    -1.12659    -0.00669    -0.21204    -0.01572
  external pressure =       -1.97 kB  Pullay stress =        0.00 kB
 VOLUME and BASIS-vectors are now :
 -----------------------------------------------------------------------------
  energy-cutoff  :      600.00
  volume of cell :      881.45
      direct lattice vectors                 reciprocal lattice vectors
     7.488520717 -0.001148602  0.000042688     0.133537720 -0.000021885 -0.000157080
     0.001416263  8.157978578  0.067390412     0.000019043  0.122866089 -0.034707395
     0.017681389  4.085309270 14.462229239    -0.000000483 -0.000572526  0.069307362
  length of vectors
     7.488520805  8.158257042 15.028178167     0.133537814  0.127674114  0.069309726

VASP's OUTCAR for polymorph F3, relaxed in r2SCAN+rVV10
  FREE ENERGIE OF THE ION-ELECTRON SYSTEM (eV)
  ---------------------------------------------------
  free  energy   TOTEN  =      -553.08647798 eV
  energy  without entropy=     -553.08647798  energy(sigma->0) =     -553.08647798
  in kB      -1.44404    -3.54733    -1.61716     0.00207    -0.27249     0.01217
  external pressure =       -2.20 kB  Pullay stress =        0.00 kB
 VOLUME and BASIS-vectors are now :
 -----------------------------------------------------------------------------
  energy-cutoff  :      600.00
  volume of cell :      869.17
      direct lattice vectors                 reciprocal lattice vectors
     7.463703069 -0.001496306  0.000969348     0.133981772  0.000017606 -0.000140312
    -0.001033262  8.141979843  0.034967219     0.000029250  0.122972248 -0.035391298
     0.014455478  4.121399958 14.320419499    -0.000009141 -0.000300272  0.069916784
  length of vectors
     7.463703282  8.142054995 14.901696588     0.133981847  0.127963740  0.069917429

VASP's OUTCAR for polymorph F2, relaxed in r2SCAN+D3(BJ)
  FREE ENERGIE OF THE ION-ELECTRON SYSTEM (eV)
  ---------------------------------------------------
  free  energy   TOTEN  =     -1129.63657023 eV
  energy  without entropy=    -1129.63657023  energy(sigma->0) =    -1129.63657023
 Edisp (eV)   -8.23047
  in kB      -2.82019    -2.78780    -1.81171     0.00462    -0.01069    -0.00388
  external pressure =       -2.47 kB  Pullay stress =        0.00 kB
 VOLUME and BASIS-vectors are now :
 -----------------------------------------------------------------------------
  energy-cutoff  :      600.00
  volume of cell :     1724.38
      direct lattice vectors                 reciprocal lattice vectors
     8.467105266 -0.003831444  0.000425810     0.118104191  0.000174879  0.000127228
    -0.012562375  8.486740636 -0.003804917     0.000053312  0.117831014  0.000153733
    -0.025804477 -0.031297021 23.997059694    -0.000002087  0.000018680  0.041671794
  length of vectors
     8.467106143  8.486750787 23.997093977     0.118104389  0.117831126  0.041671798

VASP's OUTCAR for polymorph F2, relaxed in r2SCAN+D4
  FREE ENERGIE OF THE ION-ELECTRON SYSTEM (eV)
  ---------------------------------------------------
  free  energy   TOTEN  =     -1127.47696157 eV
  energy  without entropy=    -1127.47696157  energy(sigma->0) =    -1127.47696157
  Edisp (eV):   -6.01383
  in kB      -2.19764    -2.14638    -1.14215     0.01426     0.00268    -0.00290
  external pressure =       -1.83 kB  Pullay stress =        0.00 kB
 VOLUME and BASIS-vectors are now :
 -----------------------------------------------------------------------------
  energy-cutoff  :      600.00
  volume of cell :     1740.72
      direct lattice vectors                 reciprocal lattice vectors
     8.493969074 -0.003620989 -0.000475332     0.117730672  0.000171200  0.000139380
    -0.012379054  8.516255283 -0.004246051     0.000050066  0.117422654  0.000159219
    -0.028441922 -0.032617553 24.064171991     0.000002334  0.000020722  0.041555585
  length of vectors
     8.493969860  8.516265338 24.064210905     0.117730879  0.117422772  0.041555590

VASP's OUTCAR for polymorph F2, relaxed in r2SCAN+rVV10
  FREE ENERGIE OF THE ION-ELECTRON SYSTEM (eV)
  ---------------------------------------------------
  free  energy   TOTEN  =     -1106.00777056 eV
  energy  without entropy=    -1106.00777056  energy(sigma->0) =    -1106.00777056
  in kB      -2.32465    -2.32201    -1.17532    -0.00244     0.01681    -0.00901
  external pressure =       -1.94 kB  Pullay stress =        0.00 kB
 VOLUME and BASIS-vectors are now :
 -----------------------------------------------------------------------------
  energy-cutoff  :      600.00
  volume of cell :     1723.09
      direct lattice vectors                 reciprocal lattice vectors
     8.467406970  0.002753369 -0.001347199     0.118099876  0.000159782  0.000114387
    -0.011481966  8.488954952 -0.003163909    -0.000038296  0.117800100  0.000057161
    -0.023202654 -0.011639623 23.971946544     0.000006632  0.000015557  0.041715442
  length of vectors
     8.467407524  8.488963307 23.971960599     0.118100040  0.117800120  0.041715445

VASP's OUTCAR for polymorph S41, relaxed in r2SCAN+D3(BJ)
  FREE ENERGIE OF THE ION-ELECTRON SYSTEM (eV)
  ---------------------------------------------------
  free  energy   TOTEN  =      -282.45827336 eV
  energy  without entropy=     -282.45827336  energy(sigma->0) =     -282.45827336
 Edisp (eV)   -2.04345
  in kB      -1.78438    -1.99475    -1.82220    -0.00129     0.00997    -0.00337
  external pressure =       -1.87 kB  Pullay stress =        0.00 kB
 VOLUME and BASIS-vectors are now :
 -----------------------------------------------------------------------------
  energy-cutoff  :      600.00
  volume of cell :      432.94
      direct lattice vectors                 reciprocal lattice vectors
     7.450537384 -0.000297145 -0.011515983     0.134206819  0.000006319 -0.007561861
    -0.000109658  8.096267814  0.004818842    -0.000102683  0.123555138 -0.069621400
     0.404308658  4.045586426  7.178992009     0.000215353 -0.000082925  0.139329924
  length of vectors
     7.450546290  8.096269248  8.250343101     0.134419686  0.141820386  0.139330115

VASP's OUTCAR for polymorph S41, relaxed in r2SCAN+D4
  FREE ENERGIE OF THE ION-ELECTRON SYSTEM (eV)
  ---------------------------------------------------
  free  energy   TOTEN  =      -281.92633719 eV
  energy  without entropy=     -281.92633719  energy(sigma->0) =     -281.92633719
  Edisp (eV):   -1.48352
  in kB      -1.84367    -2.02585    -1.87734     0.00004     0.00179     0.00221
  external pressure =       -1.92 kB  Pullay stress =        0.00 kB
 VOLUME and BASIS-vectors are now :
 -----------------------------------------------------------------------------
  energy-cutoff  :      600.00
  volume of cell :      439.99
      direct lattice vectors                 reciprocal lattice vectors
     7.481379322  0.001400377 -0.016501379     0.133648862 -0.000025529 -0.007405830
     0.001734114  8.120080585  0.003303020    -0.000175178  0.123179579 -0.068968563
     0.402155819  4.056225255  7.243498372     0.000304545 -0.000056228  0.138069417
  length of vectors
     7.481397651  8.120081441  8.311616046     0.133853895  0.141173305  0.138069764

VASP's OUTCAR for polymorph S41, relaxed in r2SCAN+rVV10
  FREE ENERGIE OF THE ION-ELECTRON SYSTEM (eV)
  ---------------------------------------------------
  free  energy   TOTEN  =      -276.53828924 eV
  energy  without entropy=     -276.53828924  energy(sigma->0) =     -276.53828924
  in kB      -1.53087    -1.76999    -1.67092     0.01941     0.03190     0.00459
  external pressure =       -1.66 kB  Pullay stress =        0.00 kB
 VOLUME and BASIS-vectors are now :
 -----------------------------------------------------------------------------
  energy-cutoff  :      600.00
  volume of cell :      433.12
      direct lattice vectors                 reciprocal lattice vectors
     7.458904344 -0.000628123 -0.012800127     0.134054208 -0.000011984 -0.008005797
     0.000899559  8.097666590  0.002940794    -0.000108977  0.123517641 -0.069564160
     0.428656060  4.039392606  7.171646039     0.000239308 -0.000050671  0.139452239
  length of vectors
     7.458915353  8.097667174  8.242144475     0.134293052  0.141759627  0.139452454

VASP's OUTCAR for polymorph S77, relaxed in r2SCAN+D3(BJ)
  FREE ENERGIE OF THE ION-ELECTRON SYSTEM (eV)
  ---------------------------------------------------
  free  energy   TOTEN  =      -282.45000346 eV
  energy  without entropy=     -282.45000346  energy(sigma->0) =     -282.45000346
 Edisp (eV)   -2.04401
  in kB      -0.94981    -1.11284    -0.95360    -0.00000    -0.00000    -0.06013
  external pressure =       -1.01 kB  Pullay stress =        0.00 kB
 VOLUME and BASIS-vectors are now :
 -----------------------------------------------------------------------------
  energy-cutoff  :      600.00
  volume of cell :      432.83
      direct lattice vectors                 reciprocal lattice vectors
     0.000000000 -8.092646434 -0.000000000    -0.069636199 -0.123568972 -0.063382191
    -7.188115356  4.046323217  0.008725363    -0.139109259 -0.000000000  0.007633110
    -0.408249258  4.046323217 -7.440119423    -0.000163140  0.000000000 -0.134397493
  length of vectors
     8.092646434  8.248745970  8.479078728     0.155356986  0.139318521  0.134397592

VASP's OUTCAR for polymorph S77, relaxed in r2SCAN+D4
  FREE ENERGIE OF THE ION-ELECTRON SYSTEM (eV)
  ---------------------------------------------------
  free  energy   TOTEN  =      -281.91759485 eV
  energy  without entropy=     -281.91759485  energy(sigma->0) =     -281.91759485
  Edisp (eV):   -1.48442
  in kB      -1.52407    -1.72431    -1.58958    -0.00000    -0.00000    -0.02731
  external pressure =       -1.61 kB  Pullay stress =        0.00 kB
 VOLUME and BASIS-vectors are now :
 -----------------------------------------------------------------------------
  energy-cutoff  :      600.00
  volume of cell :      439.69
      direct lattice vectors                 reciprocal lattice vectors
     0.000000000 -8.115483916 -0.000000000    -0.069118144 -0.123221241 -0.063209204
    -7.250983634  4.057741958  0.018581646    -0.137893324 -0.000000000  0.007414002
    -0.401687516  4.057741958 -7.471002247    -0.000342964  0.000000000 -0.133832410
  length of vectors
     8.115483916  8.309174371  8.511315834     0.154777891  0.138092492  0.133832849

VASP's OUTCAR for polymorph S77, relaxed in r2SCAN+rVV10
  FREE ENERGIE OF THE ION-ELECTRON SYSTEM (eV)
  ---------------------------------------------------
  free  energy   TOTEN  =      -276.53020110 eV
  energy  without entropy=     -276.53020110  energy(sigma->0) =     -276.53020110
  in kB      -1.70927    -1.75616    -1.52307    -0.00000     0.00000     0.02798
  external pressure =       -1.66 kB  Pullay stress =        0.00 kB
 VOLUME and BASIS-vectors are now :
 -----------------------------------------------------------------------------
  energy-cutoff  :      600.00
  volume of cell :      432.92
      direct lattice vectors                 reciprocal lattice vectors
     0.000000000 -8.093776289  0.000000000    -0.069696460 -0.123551722 -0.063146591
    -7.185266035  4.046888145  0.012472655    -0.139159735  0.000000000  0.008039977
    -0.430045531  4.046888145 -7.443431918    -0.000233184 -0.000000000 -0.134333159
  length of vectors
     8.093776289  8.246545168  8.483331982     0.155274327  0.139391797  0.134333361

VASP's OUTCAR for polymorph S16, relaxed in r2SCAN+D3(BJ)
  FREE ENERGIE OF THE ION-ELECTRON SYSTEM (eV)
  ---------------------------------------------------
  free  energy   TOTEN  =      -282.37634540 eV
  energy  without entropy=     -282.37634540  energy(sigma->0) =     -282.37634540
 Edisp (eV)   -2.08176
  in kB      -1.68097    -1.67899    -1.65792     0.02241     0.07940     0.03486
  external pressure =       -1.67 kB  Pullay stress =        0.00 kB
 VOLUME and BASIS-vectors are now :
 -----------------------------------------------------------------------------
  energy-cutoff  :      600.00
  volume of cell :      426.31
      direct lattice vectors                 reciprocal lattice vectors
     7.365051904  0.000616835 -0.002501059     0.135770740 -0.039550082 -0.026327670
     2.307198470  7.922779891 -0.003667186    -0.000029000  0.126201648 -0.054272667
     2.331551159  3.141685618  7.304197633     0.000046475  0.000049819  0.136871314
  length of vectors
     7.365052354  8.251885810  8.285989524     0.143843836  0.137376778  0.136871331

VASP's OUTCAR for polymorph S16, relaxed in r2SCAN+D4
  FREE ENERGIE OF THE ION-ELECTRON SYSTEM (eV)
  ---------------------------------------------------
  free  energy   TOTEN  =      -281.83489363 eV
  energy  without entropy=     -281.83489363  energy(sigma->0) =     -281.83489363
  Edisp (eV):   -1.52027
  in kB      -1.61190    -1.61936    -1.61119     0.00573     0.11981     0.04635
  external pressure =       -1.61 kB  Pullay stress =        0.00 kB
 VOLUME and BASIS-vectors are now :
 -----------------------------------------------------------------------------
  energy-cutoff  :      600.00
  volume of cell :      431.16
      direct lattice vectors                 reciprocal lattice vectors
     7.390449355 -0.000888465 -0.001415198     0.135300004 -0.039354151 -0.026292108
     2.313530896  7.959825927 -0.008803213     0.000004752  0.125569768 -0.054015980
     2.340033709  3.151049139  7.325380954     0.000026144  0.000143300  0.136441679
  length of vectors
     7.390449544  8.289229849  8.310600132     0.143339161  0.136694889  0.136441757

VASP's OUTCAR for polymorph S16, relaxed in r2SCAN+rVV10
  FREE ENERGIE OF THE ION-ELECTRON SYSTEM (eV)
  ---------------------------------------------------
  free  energy   TOTEN  =      -276.43312768 eV
  energy  without entropy=     -276.43312768  energy(sigma->0) =     -276.43312768
  in kB      -1.76166    -1.97901    -1.94603     0.00932    -0.14057    -0.04147
  external pressure =       -1.90 kB  Pullay stress =        0.00 kB
 VOLUME and BASIS-vectors are now :
 -----------------------------------------------------------------------------
  energy-cutoff  :      600.00
  volume of cell :      427.39
      direct lattice vectors                 reciprocal lattice vectors
     7.365483195 -0.009338817 -0.002686703     0.135708544 -0.039621410 -0.026418995
     2.316730691  7.930464214  0.006963664     0.000140141  0.126102620 -0.054135231
     2.340559626  3.138277403  7.316363103     0.000049701 -0.000134573  0.136721754
  length of vectors
     7.365489605  8.261933928  8.297962007     0.143821516  0.137231606  0.136721830

VASP's OUTCAR for polymorph S258, relaxed in r2SCAN+D3(BJ)
  FREE ENERGIE OF THE ION-ELECTRON SYSTEM (eV)
  ---------------------------------------------------
  free  energy   TOTEN  =      -282.38432934 eV
  energy  without entropy=     -282.38432934  energy(sigma->0) =     -282.38432934
 Edisp (eV)   -2.01557
  in kB      -2.99482    -1.34921    -1.50478     0.01283     0.00248     0.09366
  external pressure =       -1.95 kB  Pullay stress =        0.00 kB
 VOLUME and BASIS-vectors are now :
 -----------------------------------------------------------------------------
  energy-cutoff  :      600.00
  volume of cell :      438.04
      direct lattice vectors                 reciprocal lattice vectors
     4.127131689 -0.000383306 -0.001182534     0.242299702  0.000046408  0.002334234
    -0.001422380  7.389726747  0.000728519     0.000012580  0.135322999  0.000041454
    -0.138365668 -0.004386970 14.362811559     0.000019949 -0.000006860  0.069624441
  length of vectors
     4.127131876  7.389726920 14.363478694     0.242310950  0.135323006  0.069624444

VASP's OUTCAR for polymorph S258, relaxed in r2SCAN+D4
  FREE ENERGIE OF THE ION-ELECTRON SYSTEM (eV)
  ---------------------------------------------------
  free  energy   TOTEN  =      -281.86131798 eV
  energy  without entropy=     -281.86131798  energy(sigma->0) =     -281.86131798
  Edisp (eV):   -1.46401
  in kB      -2.92935    -1.39390    -1.41193     0.00333     0.01694     0.14358
  external pressure =       -1.91 kB  Pullay stress =        0.00 kB
 VOLUME and BASIS-vectors are now :
 -----------------------------------------------------------------------------
  energy-cutoff  :      600.00
  volume of cell :      445.52
      direct lattice vectors                 reciprocal lattice vectors
     4.137356951  0.000287011 -0.005764654     0.241703804  0.000007076  0.002587357
    -0.000223575  7.453412507  0.000500939    -0.000009244  0.134166729  0.000045432
    -0.154658053 -0.004903009 14.447742706     0.000096440 -0.000004649  0.069215995
  length of vectors
     4.137360977  7.453412527 14.448571295     0.241717652  0.134166737  0.069216063

VASP's OUTCAR for polymorph S258, relaxed in r2SCAN+rVV10
  FREE ENERGIE OF THE ION-ELECTRON SYSTEM (eV)
  ---------------------------------------------------
  free  energy   TOTEN  =      -276.47181754 eV
  energy  without entropy=     -276.47181754  energy(sigma->0) =     -276.47181754
  in kB      -2.87485    -1.29994    -1.26917     0.01541    -0.01044    -0.04917
  external pressure =       -1.81 kB  Pullay stress =        0.00 kB
 VOLUME and BASIS-vectors are now :
 -----------------------------------------------------------------------------
  energy-cutoff  :      600.00
  volume of cell :      437.99
      direct lattice vectors                 reciprocal lattice vectors
     4.125406989 -0.001086929 -0.000964943     0.242399760 -0.000088619 -0.002320599
     0.002681518  7.389166670 -0.002075960     0.000035660  0.135333250  0.000016750
     0.137551872 -0.001814538 14.368142072     0.000016284  0.000019547  0.069598268
  length of vectors
     4.125407245  7.389167448 14.368800590     0.242410884  0.135333256  0.069598272

VASP's OUTCAR for polymorph S250, relaxed in r2SCAN+D3(BJ)
  FREE ENERGIE OF THE ION-ELECTRON SYSTEM (eV)
  ---------------------------------------------------
  free  energy   TOTEN  =      -564.70971779 eV
  energy  without entropy=     -564.70971779  energy(sigma->0) =     -564.70971779
 Edisp (eV)   -3.88013
  in kB      -1.99432    -0.46673    -1.39996     0.00000     0.00000     0.00000
  external pressure =       -1.29 kB  Pullay stress =        0.00 kB
 VOLUME and BASIS-vectors are now :
 -----------------------------------------------------------------------------
  energy-cutoff  :      600.00
  volume of cell :      913.52
      direct lattice vectors                 reciprocal lattice vectors
     6.712385341  0.000000000  0.000000000     0.148978336  0.000000000  0.000000000
     0.000000000 10.122940605  0.000000000     0.000000000  0.098785525  0.000000000
     0.000000000  0.000000000 13.444127640     0.000000000  0.000000000  0.074381918
  length of vectors
     6.712385341 10.122940605 13.444127640     0.148978336  0.098785525  0.074381918

VASP's OUTCAR for polymorph S250, relaxed in r2SCAN+D4
  FREE ENERGIE OF THE ION-ELECTRON SYSTEM (eV)
  ---------------------------------------------------
  free  energy   TOTEN  =      -563.71116472 eV
  energy  without entropy=     -563.71116472  energy(sigma->0) =     -563.71116472
  Edisp (eV):   -2.82650
  in kB      -2.83176    -1.52688    -2.31513     0.00000     0.00000     0.00000
  external pressure =       -2.22 kB  Pullay stress =        0.00 kB
 VOLUME and BASIS-vectors are now :
 -----------------------------------------------------------------------------
  energy-cutoff  :      600.00
  volume of cell :      930.70
      direct lattice vectors                 reciprocal lattice vectors
     6.735159503  0.000000000  0.000000000     0.148474583  0.000000000  0.000000000
     0.000000000 10.205638954  0.000000000     0.000000000  0.097985046  0.000000000
     0.000000000  0.000000000 13.540118922     0.000000000  0.000000000  0.073854595
  length of vectors
     6.735159503 10.205638954 13.540118922     0.148474583  0.097985046  0.073854595

VASP's OUTCAR for polymorph S250, relaxed in r2SCAN+rVV10
  FREE ENERGIE OF THE ION-ELECTRON SYSTEM (eV)
  ---------------------------------------------------
  free  energy   TOTEN  =      -552.86892080 eV
  energy  without entropy=     -552.86892080  energy(sigma->0) =     -552.86892080
  in kB      -2.45429    -1.38713    -2.14397     0.00000     0.00000     0.00000
  external pressure =       -2.00 kB  Pullay stress =        0.00 kB
 VOLUME and BASIS-vectors are now :
 -----------------------------------------------------------------------------
  energy-cutoff  :      600.00
  volume of cell :      915.59
      direct lattice vectors                 reciprocal lattice vectors
     6.691823800  0.000000000  0.000000000     0.149436092  0.000000000  0.000000000
     0.000000000 10.192658181  0.000000000     0.000000000  0.098109834  0.000000000
     0.000000000  0.000000000 13.423627765     0.000000000  0.000000000  0.074495510
  length of vectors
     6.691823800 10.192658181 13.423627765     0.149436092  0.098109834  0.074495510

VASP's OUTCAR for polymorph S297, relaxed in r2SCAN+D3(BJ)
  FREE ENERGIE OF THE ION-ELECTRON SYSTEM (eV)
  ---------------------------------------------------
  free  energy   TOTEN  =      -282.34870003 eV
  energy  without entropy=     -282.34870003  energy(sigma->0) =     -282.34870003
 Edisp (eV)   -2.01763
  in kB      -2.38773    -0.53187    -2.02659     0.00000     0.00000     0.13454
  external pressure =       -1.65 kB  Pullay stress =        0.00 kB
 VOLUME and BASIS-vectors are now :
 -----------------------------------------------------------------------------
  energy-cutoff  :      600.00
  volume of cell :      438.40
      direct lattice vectors                 reciprocal lattice vectors
    -4.106063220 -0.000000000 -0.003398013    -0.243533751  0.000000000 -0.010306268
     0.381621418  0.000000000 -9.017589241     0.000091769 -0.000000000 -0.110890500
    -0.000000000-11.839527537  0.000000000     0.000000000 -0.084462830  0.000000000
  length of vectors
     4.106064626  9.025660675 11.839527537     0.243751733  0.110890538  0.084462830

VASP's OUTCAR for polymorph S297, relaxed in r2SCAN+D4
  FREE ENERGIE OF THE ION-ELECTRON SYSTEM (eV)
  ---------------------------------------------------
  free  energy   TOTEN  =      -281.81994588 eV
  energy  without entropy=     -281.81994588  energy(sigma->0) =     -281.81994588
  Edisp (eV):   -1.46467
  in kB      -2.92835    -1.16122    -2.32146     0.00000     0.00000     0.10764
  external pressure =       -2.14 kB  Pullay stress =        0.00 kB
 VOLUME and BASIS-vectors are now :
 -----------------------------------------------------------------------------
  energy-cutoff  :      600.00
  volume of cell :      445.75
      direct lattice vectors                 reciprocal lattice vectors
    -4.120832779  0.000000000  0.000507910    -0.242670684  0.000000000 -0.010453751
     0.391598872 -0.000000000 -9.090475188    -0.000013559  0.000000000 -0.110005835
    -0.000000000-11.899306707  0.000000000     0.000000000 -0.084038510  0.000000000
  length of vectors
     4.120832810  9.098905913 11.899306707     0.242895743  0.110005835  0.084038510

VASP's OUTCAR for polymorph S297, relaxed in r2SCAN+rVV10
  FREE ENERGIE OF THE ION-ELECTRON SYSTEM (eV)
  ---------------------------------------------------
  free  energy   TOTEN  =      -276.43048317 eV
  energy  without entropy=     -276.43048317  energy(sigma->0) =     -276.43048317
  in kB      -3.41831    -1.57566    -2.74697    -0.00000     0.00000     0.20976
  external pressure =       -2.58 kB  Pullay stress =        0.00 kB
 VOLUME and BASIS-vectors are now :
 -----------------------------------------------------------------------------
  energy-cutoff  :      600.00
  volume of cell :      441.08
      direct lattice vectors                 reciprocal lattice vectors
    -4.110960166  0.000000000  0.008499328    -0.243272835  0.000000000 -0.009992876
     0.370882927 -0.000000000 -9.029006597    -0.000229001  0.000000000 -0.110763562
    -0.000000000-11.884240665  0.000000000     0.000000000 -0.084145048  0.000000000
  length of vectors
     4.110968952  9.036620733 11.884240665     0.243477986  0.110763799  0.084145048
